# Tests for magnetic moments: Tb2H5Cl

The nominal charges in Tb2H5Cl are Tb +3, H -1 and Cl -1.

Our DFT code, spin-polarised r²SCAN+U with U in eV of Tb 3.7 (matched to HSE06), polymorph S6, seeded moments: nominal charges (some lines and columns)
Crystal: 64 atoms, lattice volume = 773.194 Å³
Starting moments: Σ|m| = 91.2 μB on 16 of 64 sites
SCF iter   1: dr2=2.16e4  M=54.999 μB ∫|m|=56.574 μB
SCF iter   2: dr2=1.26e4  M=14.417 μB ∫|m|=15.407 μB
SCF iter  11: F=-166762.969881 eV  dr2=1.93e3  M=97.049 μB ∫|m|=99.280 μB
SCF iter  20: F=-168679.204872 eV  dr2=2.11e-7  M=96.000 μB ∫|m|=97.804 μB
SCF converged after 20 iterations
Magnetization: 96.0000 μB (248.0000 up, 152.0000 down)
Absolute magnetization: 97.8034 μB (∫|ρ↑−ρ↓|, with the PAW one-centre terms)
E sigma→0 (E₀):  -168679.204872 eV

Our DFT code, spin-polarised r²SCAN+U with U in eV of Tb 3.7 (matched to HSE06), polymorph S6, seeded moments: last state (some lines and columns)
Crystal: 64 atoms, lattice volume = 773.194 Å³
Starting moments: Σ|m| = 94.72 μB on 16 of 64 sites
SCF iter   1: dr2=2.15e4  M=55.152 μB ∫|m|=56.972 μB
SCF iter   2: dr2=1.25e4  M=14.667 μB ∫|m|=15.768 μB
SCF iter  15: F=-168670.621246 eV  dr2=1.02e1  M=96.000 μB ∫|m|=98.619 μB
SCF iter  29: F=-168679.204697 eV  dr2=9.96e-6  M=96.000 μB ∫|m|=97.805 μB
SCF converged after 29 iterations
Magnetization: 96.0000 μB (248.0000 up, 152.0000 down)
Absolute magnetization: 97.8046 μB (∫|ρ↑−ρ↓|, with the PAW one-centre terms)
E sigma→0 (E₀):  -168679.204697 eV

Our DFT code, spin-polarised r²SCAN+U with U in eV of Tb 3.7 (matched to HSE06), polymorph S11, seeded moments: last state (some lines and columns)
Crystal: 64 atoms, lattice volume = 769.393 Å³
Starting moments: Σ|m| = 94.7 μB on 16 of 64 sites
SCF iter   1: dr2=2.16e4  M=55.288 μB ∫|m|=57.047 μB
SCF iter   2: dr2=1.25e4  M=14.406 μB ∫|m|=15.454 μB
SCF iter  16: F=-168676.886053 eV  dr2=2.98e0  M=96.000 μB ∫|m|=97.979 μB
SCF iter  31: F=-168678.893319 eV  dr2=1.77e-5  M=96.000 μB ∫|m|=97.842 μB
SCF converged after 31 iterations
Magnetization: 96.0000 μB (248.0000 up, 152.0000 down)
Absolute magnetization: 97.8411 μB (∫|ρ↑−ρ↓|, with the PAW one-centre terms)
E sigma→0 (E₀):  -168678.892361 eV

Our DFT code, spin-polarised r²SCAN+U with U in eV of Tb 3.7 (matched to HSE06), polymorph S12, seeded moments: nominal charges (some lines and columns)
Crystal: 64 atoms, lattice volume = 768.763 Å³
Starting moments: Σ|m| = 91.2 μB on 16 of 64 sites
SCF iter   1: dr2=2.22e4  M=55.032 μB ∫|m|=56.501 μB
SCF iter   2: dr2=1.26e4  M=14.224 μB ∫|m|=15.270 μB
SCF iter  42: F=-168678.749731 eV  dr2=7.59e-6  M=96.000 μB ∫|m|=97.867 μB
SCF iter  83: F=-168678.753509 eV  dr2=2.17e-6  M=96.000 μB ∫|m|=97.867 μB
SCF converged after 83 iterations
Magnetization: 96.0000 μB (248.0000 up, 152.0000 down)
Absolute magnetization: 97.8664 μB (∫|ρ↑−ρ↓|, with the PAW one-centre terms)
E sigma→0 (E₀):  -168678.752251 eV

Our DFT code, spin-polarised r²SCAN+U with U in eV of Tb 3.7 (matched to HSE06), polymorph S12, seeded moments: last state (some lines and columns)
Crystal: 64 atoms, lattice volume = 768.763 Å³
Starting moments: Σ|m| = 94.69 μB on 16 of 64 sites
SCF iter   1: dr2=2.18e4  M=55.175 μB ∫|m|=56.896 μB
SCF iter   2: dr2=1.25e4  M=14.681 μB ∫|m|=15.750 μB
SCF iter  22: F=-168677.922951 eV  dr2=1.19e0  M=96.000 μB ∫|m|=98.046 μB
SCF iter  42: F=-168678.892199 eV  dr2=9.80e-6  M=96.000 μB ∫|m|=97.842 μB
SCF converged after 42 iterations
Magnetization: 96.0000 μB (248.0000 up, 152.0000 down)
Absolute magnetization: 97.8415 μB (∫|ρ↑−ρ↓|, with the PAW one-centre terms)
E sigma→0 (E₀):  -168678.891163 eV

Our DFT code, spin-polarised r²SCAN+U with U in eV of Tb 3.68 (matched to HSE06), polymorph S13, seeded moments: nominal charges (some lines and columns)
Crystal: 48 atoms, lattice volume = 577.294 Å³
Starting moments: Σ|m| = 68.4 μB on 12 of 48 sites
SCF iter   1: dr2=1.65e4  M=41.265 μB ∫|m|=42.401 μB
SCF iter   2: dr2=9.47e3  M=10.282 μB ∫|m|=11.073 μB
SCF iter  37: F=-126509.010534 eV  dr2=7.29e-5  M=72.000 μB ∫|m|=73.399 μB
SCF iter  72: F=-126509.009135 eV  dr2=1.67e-6  M=72.000 μB ∫|m|=73.399 μB
SCF converged after 72 iterations
Magnetization: 72.0000 μB (186.0000 up, 114.0000 down)
Absolute magnetization: 73.3984 μB (∫|ρ↑−ρ↓|, with the PAW one-centre terms)
E sigma→0 (E₀):  -126509.008167 eV

Our DFT code, spin-polarised r²SCAN+U with U in eV of Tb 3.68 (matched to HSE06), polymorph S13, seeded moments: last state (some lines and columns)
Crystal: 48 atoms, lattice volume = 577.294 Å³
Starting moments: Σ|m| = 71.02 μB on 12 of 48 sites
SCF iter   1: dr2=1.62e4  M=41.417 μB ∫|m|=42.736 μB
SCF iter   2: dr2=9.38e3  M=10.585 μB ∫|m|=11.404 μB
SCF iter  19: F=-126508.540713 eV  dr2=6.04e-1  M=72.000 μB ∫|m|=73.497 μB
SCF iter  36: F=-126509.009382 eV  dr2=6.83e-6  M=72.000 μB ∫|m|=73.399 μB
SCF converged after 36 iterations
Magnetization: 72.0000 μB (186.0000 up, 114.0000 down)
Absolute magnetization: 73.3984 μB (∫|ρ↑−ρ↓|, with the PAW one-centre terms)
E sigma→0 (E₀):  -126509.008422 eV

Our DFT code, spin-polarised r²SCAN+U with U in eV of Tb 3.66 (matched to HSE06), polymorph S16, seeded moments: nominal charges (some lines and columns)
Crystal: 64 atoms, lattice volume = 772.979 Å³
Starting moments: Σ|m| = 91.2 μB on 16 of 64 sites
SCF iter   1: dr2=2.19e4  M=54.881 μB ∫|m|=56.478 μB
SCF iter   2: dr2=1.26e4  M=14.759 μB ∫|m|=15.679 μB
SCF iter  13: F=-168671.864213 eV  dr2=4.49e0  M=96.000 μB ∫|m|=98.187 μB
SCF iter  25: F=-168678.685064 eV  dr2=3.64e-7  M=96.000 μB ∫|m|=97.828 μB
SCF converged after 25 iterations
Magnetization: 96.0000 μB (248.0000 up, 152.0000 down)
Absolute magnetization: 97.8277 μB (∫|ρ↑−ρ↓|, with the PAW one-centre terms)
E sigma→0 (E₀):  -168678.684480 eV

Our DFT code, spin-polarised r²SCAN+U with U in eV of Tb 3.66 (matched to HSE06), polymorph S16, seeded moments: last state (some lines and columns)
Crystal: 64 atoms, lattice volume = 772.979 Å³
Starting moments: Σ|m| = 94.7 μB on 16 of 64 sites
SCF iter   1: dr2=2.17e4  M=55.096 μB ∫|m|=56.899 μB
SCF iter   2: dr2=1.25e4  M=14.976 μB ∫|m|=16.011 μB
SCF iter  16: F=-168675.349590 eV  dr2=4.33e0  M=96.000 μB ∫|m|=98.200 μB
SCF iter  30: F=-168678.685025 eV  dr2=2.23e-5  M=96.000 μB ∫|m|=97.830 μB
SCF converged after 30 iterations
Magnetization: 96.0000 μB (248.0000 up, 152.0000 down)
Absolute magnetization: 97.8298 μB (∫|ρ↑−ρ↓|, with the PAW one-centre terms)
E sigma→0 (E₀):  -168678.684401 eV

Our DFT code, spin-polarised r²SCAN+U with U in eV of Tb 3.7 (matched to HSE06), polymorph S5, seeded moments: last state (some lines and columns)
Crystal: 64 atoms, lattice volume = 772.883 Å³
Starting moments: Σ|m| = 94.72 μB on 16 of 64 sites
SCF iter   1: dr2=2.15e4  M=55.148 μB ∫|m|=56.969 μB
SCF iter   2: dr2=1.25e4  M=14.707 μB ∫|m|=15.760 μB
SCF iter  15: F=-168671.272770 eV  dr2=8.47e0  M=96.000 μB ∫|m|=98.527 μB
SCF iter  29: F=-168679.204360 eV  dr2=2.06e-5  M=96.000 μB ∫|m|=97.805 μB
SCF converged after 29 iterations
Magnetization: 96.0000 μB (248.0000 up, 152.0000 down)
Absolute magnetization: 97.8043 μB (∫|ρ↑−ρ↓|, with the PAW one-centre terms)
E sigma→0 (E₀):  -168679.204360 eV
